# Phonons of ScP in DFT: Li18ScAlCrGa2FeP12

Calculated with VASP (r²SCAN+rVV10) and phonopy.

## The displacements

| Run | Atom | Displacement (Å) | Energy above the undisplaced cell (meV) | Restoring force over displacement (eV/Å²) | Electronic steps |
| --- | --- | --- | --- | --- | --- |
| 1 | P 1 | 0.0000 0.0141 0.0141 | 1.69 | 9.335 | 10 |
| 2 | Sc 28 | 0.0000 0.0141 0.0141 | 1.55 | 8.576 | 11 |
| 3 | P 1 | 0.0000 −0.0141 −0.0141 | 1.71 | 9.335 | 11 |
| 4 | Sc 28 | 0.0000 −0.0141 −0.0141 | 1.54 | 8.581 | 10 |

## The run that the report quotes

```
DAV:   4    -0.698209401852E+03   -0.93052E-02   -0.31504E-01  7480   0.231E+00    0.666E-01
DAV:   5    -0.698191343471E+03    0.18058E-01   -0.70600E-02  7448   0.120E+00    0.237E-01
DAV:   6    -0.698191741910E+03   -0.39844E-03   -0.13794E-02  7512   0.367E-01    0.524E-02
DAV:   7    -0.698191927585E+03   -0.18567E-03   -0.13986E-03  7568   0.138E-01    0.421E-02
DAV:   8    -0.698191872954E+03    0.54631E-04   -0.14352E-04  7216   0.607E-02    0.144E-02
DAV:   9    -0.698191886404E+03   -0.13451E-04   -0.21862E-05  4536   0.208E-02    0.562E-03
DAV:  10    -0.698191886528E+03   -0.12322E-06   -0.32981E-06  3536   0.136E-02
   1 F= -.69819189E+03 E0= -.69817207E+03  d E =-.396413E-01
```

```
  FREE ENERGIE OF THE ION-ELECTRON SYSTEM (eV)
  ---------------------------------------------------
  free  energy   TOTEN  =      -698.19188653 eV

  energy  without entropy=     -698.15224519  energy(sigma->0) =     -698.17206586
 POSITION                                       TOTAL-FORCE (eV/Angst)
 -----------------------------------------------------------------------------------
      2.65344      2.66758      2.66758        -0.000000     -0.132018     -0.132018
      2.65344      5.30688      5.30688        -0.000000      0.010666      0.010666
      2.65344      7.96032      7.96032        -0.000000      0.010464      0.010464
      5.30688      2.65344      5.30688         0.006845     -0.000780      0.003714
      5.30688      5.30688      7.96032        -0.000013     -0.000335     -0.000352
      5.30688      7.96032     10.61376        -0.006811      0.003762     -0.000768
      7.96032      2.65344      7.96032         0.006811     -0.000768      0.003762
      7.96032      5.30688     10.61376        -0.006845      0.003714     -0.000780
      7.96032      7.96032     13.26720         0.000013     -0.000352     -0.000335
      5.30688      5.30688      2.65344         0.006845      0.003714     -0.000780
      5.30688      7.96032      5.30688        -0.000013     -0.000352     -0.000335
      5.30688     10.61376      7.96032        -0.006811     -0.000768      0.003762
      7.96032      5.30688      5.30688         0.000087     -0.000468     -0.000468
      7.96032      7.96032      7.96032        -0.000154     -0.000467     -0.000467
      7.96032     10.61376     10.61376        -0.000055      0.000518      0.000518
     10.61376      5.30688      7.96032        -0.000000     -0.003124     -0.003050
     10.61376      7.96032     10.61376        -0.000000      0.007347      0.000555
     10.61376     10.61376     13.26720        -0.000000      0.000479      0.007279
      7.96032      7.96032      2.65344         0.006811      0.003762     -0.000768
      7.96032     10.61376      5.30688        -0.006845     -0.000780      0.003714
      7.96032     13.26720      7.96032         0.000013     -0.000335     -0.000352
     10.61376      7.96032      5.30688        -0.000000     -0.003050     -0.003124
     10.61376     10.61376      7.96032        -0.000000      0.000555      0.007347
     10.61376     13.26720     10.61376        -0.000000      0.007279      0.000479
     13.26720      7.96032      7.96032         0.000154     -0.000467     -0.000467
     13.26720     10.61376     10.61376         0.000055      0.000518      0.000518
     13.26720     13.26720     13.26720        -0.000087     -0.000468     -0.000468
      0.00000      0.00000      0.00000        -0.000031      0.000916      0.000916
      0.00000      2.65344      2.65344         0.000024      0.007061      0.007061
      0.00000      5.30688      5.30688         0.000097      0.000954      0.000954
      2.65344      0.00000      2.65344         0.000000      0.033296      0.007240
      2.65344      2.65344      5.30688        -0.000000      0.006900      0.036207
      2.65344      5.30688      7.96032        -0.000000     -0.004163     -0.004101
      5.30688      0.00000      5.30688         0.000001      0.000984      0.000958
      5.30688      2.65344      7.96032        -0.002699     -0.000060     -0.001557
      5.30688      5.30688     10.61376         0.002647     -0.001497     -0.000044
      2.65344      2.65344      0.00000         0.000000      0.007240      0.033296
      2.65344      5.30688      2.65344         0.000000      0.036207      0.006900
      2.65344      7.96032      5.30688        -0.000000     -0.004101     -0.004163
      5.30688      2.65344      2.65344        -0.000024      0.007061      0.007061
      5.30688      5.30688      5.30688        -0.000097      0.000954      0.000954
      5.30688      7.96032      7.96032         0.000031      0.000916      0.000916
      7.96032      2.65344      5.30688        -0.002647     -0.000044     -0.001497
      7.96032      5.30688      7.96032        -0.000001      0.000958      0.000984
      7.96032      7.96032     10.61376         0.002699     -0.001557     -0.000060
      5.30688      5.30688      0.00000         0.000001      0.000958      0.000984
      5.30688      7.96032      2.65344        -0.002699     -0.001557     -0.000060
      5.30688     10.61376      5.30688         0.002647     -0.000044     -0.001497
      7.96032      5.30688      2.65344        -0.002647     -0.001497     -0.000044
      7.96032      7.96032      5.30688        -0.000001      0.000984      0.000958
      7.96032     10.61376      7.96032         0.002699     -0.000060     -0.001557
     10.61376      5.30688      5.30688        -0.000000      0.001079      0.001079
     10.61376      7.96032      7.96032        -0.000000      0.001169      0.001169
     10.61376     10.61376     10.61376        -0.000000     -0.001302     -0.001302
 -----------------------------------------------------------------------------------
    total drift:                               -0.000000      0.000582      0.000582
```

## Frequencies at the wave vectors that the supercell holds, in THz

(0.333, 0.333, 0.000): 4.02 4.02 7.04 9.09 9.09 9.29

(0.333, 0.333, 0.333): 4.86 4.86 7.29 8.64 8.64 11.02

(0.333, −0.333, −0.333): 5.27 5.94 7.46 8.38 9.63 9.87
